# Local structure and the atoms' vibrations: Rb3SrCaCdCl9, polymorph S1114

The nominal charges in Rb3SrCaCdCl9 are Rb +1, Sr +2, Ca +2, Cd +2 and Cl -1.

Local structure and the atoms' vibrations of polymorph S1114: near contacts, from the learned potential's harmonic phonons
| Pair | Contacts in the primitive cell | Mean length (Å) | Static variance (Å²) | Thermal σ² at 20 K (Å²) | At 300 K | Range of lengths (Å) | Range of σ² at 300 K |
| --- | --- | --- | --- | --- | --- | --- | --- |
| Ca–Cl | 24 | 2.709 | 0.0008 | 0.0038 | 0.0085 | 2.654 to 2.756 | 0.0067 to 0.0102 |
| Rb–Cl | 101 | 3.476 | 0.0380 | 0.0102 | 0.0749 | 3.157 to 3.987 | 0.0170 to 0.3769 |
| Sr–Cl | 24 | 2.827 | 0.0011 | 0.0032 | 0.0079 | 2.781 to 2.889 | 0.0067 to 0.0102 |
| Cd–Cl | 24 | 2.623 | 0.0024 | 0.0035 | 0.0109 | 2.539 to 2.711 | 0.0068 to 0.0163 |

The atoms' vibrations in S1114, where β is the reduced partition function ratio for a nominal isotope one unit heavier than the element's mean mass
| Element | Kinetic energy at 300 K (meV) | Mean force constant (N/m) | 1000 ln β per mass unit at 300 K | At 600 K |
| --- | --- | --- | --- | --- |
| Cl | 40.53 | 50 | 1.86 | 0.47 |
| Ca | 42.03 | 106 | 3.06 | 0.78 |
| Rb | 39.13 | 24 | 0.16 | 0.04 |
| Sr | 40.34 | 110 | 0.68 | 0.17 |
| Cd | 39.77 | 89 | 0.34 | 0.09 |

Limits and warnings
The motion is harmonic, so the peaks are symmetric. These values have no error bar of their own.
In S1114 55% of the rms force at 300 K isn't harmonic, so its values at that temperature and above are rough.
No separate long-range electric term is added to the phonons, so the splitting of longitudinal from transverse optical modes is missing at Γ and rough near it.
The Rb–Cl shell has no clear end, as the next distance after 3.987 Å is 4.096 Å.
Neutrons are strongly absorbed by natural Cd, and that absorption is left out.

Wall time and hardware
The phonons, the pair distributions and the neutron spectra together, in the learned potential, for S1114 (60 atoms in the cell): 37 s on one H100 and 20 CPU cores, both shared with up to five other calculations.
